# A search for the full decomposition for S1: GdTlSnS4

Its self-consistent runs, the preliminary ones and those for corrections included. Energies and band edges depend on the cutoff and k-points, and different programs and functionals share no zero
| Program | Functional | Cutoff (eV) | Cell | Å³/atom | k-points | Energy (eV) | Pressure (GPa) | Largest force (eV/Å) |
| --- | --- | --- | --- | --- | --- | --- | --- | --- |
| VASP | r2scan+rvv10 (spin) | 500 | Sn1S2 | 24.405 | 12 | −41.48978 |  | 0.0023 |
| VASP | r2scan+rvv10 | 600 | Sn1S2 | 23.222 | 12 | −41.50571 | −0.036 | 0.0010 |
| VASP | r2scan+rvv10 | 600 | Sn1S2 | 23.222 | 40 | −41.52366 | −0.042 | 0.0206 |
| VASP | r2scan+rvv10 (spin) | 500 | Gd1Tl1S2 | 26.816 | 8 | −115.31315 |  | 0.0099 |
| VASP | r2scan+rvv10 (spin) | 600 | Gd1Tl1S2 | 26.364 | 8 | −115.31267 | 0.009 | 0.0003 |
| VASP | r2scan+rvv10 (spin) | 500 | Gd2Tl2S4 | 26.364 | 13 | −230.63573 |  | 0.0075 |
| VASP | r2scan+rvv10 (spin) | 500 | Gd1Tl1S2 | 26.364 | 10 | −115.31484 |  | 0.0019 |
| VASP | r2scan+rvv10 (spin) | 500 | Gd1Tl1S2 | 26.364 | 8 | −115.31919 |  | 0.0108 |
| VASP | r2scan+rvv10 (spin) | 500 | Gd2Tl2S4 | 26.364 | 5 | −230.63756 |  | 0.0075 |
| VASP | r2scan+rvv10 (spin) | 500 | Gd1Tl1S2 | 26.364 | 10 | −115.31837 |  | 0.0066 |
| VASP | r2scan+rvv10 (spin) | 500 | Gd2Tl2S4 | 26.364 | 21 | −230.63597 |  | 0.0062 |
| VASP | r2scan+rvv10 (spin) | 500 | Gd1Tl1S2 | 26.364 | 20 | −115.31458 |  | 0.0015 |
| VASP | r2scan+rvv10 (spin) | 600 | Gd1Tl1S2 | 26.364 | 32 | −115.33182 | −0.057 | 0.0052 |
| VASP | r2scan+rvv10 (spin) | 500 | Gd2Sn2 | 28.286 | 16 | −132.51372 |  | 0.1185 |
| VASP | r2scan+rvv10 (spin) | 600 | Gd2Sn2 | 27.974 | 21 | −132.49379 | −0.063 | 0.0020 |
| VASP | r2scan+rvv10 (spin) | 500 | Gd2Sn2 | 27.974 | 42 | −132.44094 |  | 0.0756 |
| VASP | r2scan+rvv10 (spin) | 500 | Gd2Sn2 | 27.974 | 42 | −132.47723 |  | 0.0393 |
| VASP | r2scan+rvv10 (spin) | 500 | Gd4Sn4 | 27.974 | 42 | −264.94427 |  | 0.0755 |
| VASP | r2scan+rvv10 (spin) | 500 | Gd2Sn2 | 27.974 | 51 | −132.47468 |  | 0.0322 |
| VASP | r2scan+rvv10 (spin) | 500 | Gd4Sn4 | 27.974 | 27 | −264.91117 |  | 0.0992 |
| VASP | r2scan+rvv10 (spin) | 500 | Gd4Sn4 | 27.974 | 27 | −264.88562 |  | 0.0928 |
| VASP | r2scan+rvv10 (spin) | 500 | Gd4Sn4 | 27.974 | 66 | −264.99267 |  | 0.0601 |
| VASP | r2scan+rvv10 (spin) | 500 | Gd2Sn2 | 27.974 | 58 | −132.47593 |  | 0.0158 |
| VASP | r2scan+rvv10 (spin) | 500 | Gd4Sn4 | 27.974 | 35 | −265.03413 |  | 0.1166 |
| VASP | r2scan+rvv10 (spin) | 500 | Gd2Sn2 | 27.974 | 50 | −132.47755 |  | 0.0195 |
| VASP | r2scan+rvv10 (spin) | 600 | Gd4Sn4 | 27.923 | 18 | −265.13643 | −0.001 | 0.0103 |
| VASP | r2scan+rvv10 (spin) | 600 | Gd4Sn4 | 27.923 | 64 | −265.11149 | −0.017 | 0.0131 |
